# A pull to the peak of the stress for S98: K2NaCa6Ta6Tl2CuO24

Its self-consistent runs, the preliminary ones and those for corrections included. Energies and band edges depend on the cutoff and k-points, and different programs and functionals share no zero. A gap that is reported also takes in k-points off these meshes
| Program | Functional | Cutoff (eV) | Cell | Å³/atom | k-points | Energy (eV) | Band edges on its mesh (eV) | Pressure (GPa) | Largest force (eV/Å) |
| --- | --- | --- | --- | --- | --- | --- | --- | --- | --- |
| Our DFT code | r2scan+rvv10 | 500 | K2Na1Tl2Ca6Cu1Ta6O24 | 13.433 | 13 | −118384.20935 | 9.0834 10.6796 | −0.008 | 0.0094 |
| Our DFT code | r2scan+rvv10 | 500 | K2Na1Tl2Ca6Cu1Ta6O24 | 13.433 | 42 | −118384.20929 | 9.0942 10.6524 | −0.008 | 0.0092 |
| Our DFT code | r2scan+rvv10 | 500 | K2Na1Tl2Ca6Cu1Ta6O24 | 13.491 | 19 | −118384.18006 | 9.0255 10.6414 | −0.534 | 0.0013 |
| Our DFT code | r2scan+rvv10 | 500 | K2Na1Tl2Ca6Cu1Ta6O24 | 13.627 | 19 | −118384.15116 | 8.8492 10.4781 | −1.532 | 0.0017 |
| Our DFT code | r2scan+rvv10 | 500 | K2Na1Tl2Ca6Cu1Ta6O24 | 13.627 | 19 | −118384.14848 | 8.8737 10.4978 | −1.582 | 0.0009 |
| Our DFT code | r2scan+rvv10 | 500 | K2Na1Tl2Ca6Cu1Ta6O24 | 13.491 | 19 | −118384.16146 | 9.0101 10.6192 | −0.539 | 0.0011 |
| Our DFT code | r2scan+rvv10 | 500 | K2Na1Tl2Ca6Cu1Ta6O24 | 13.491 | 19 | −118384.16462 | 9.0085 10.6317 | −0.457 | 0.0006 |
| Our DFT code | r2scan+rvv10 | 500 | K2Na1Tl2Ca6Cu1Ta6O24 | 13.491 | 19 | −118384.15998 | 9.0036 10.6442 | −0.582 | 0.0019 |
| Our DFT code | r2scan+rvv10 | 500 | K2Na1Tl2Ca6Cu1Ta6O24 | 13.495 | 19 | −118384.18030 | 9.0200 10.6362 | −0.551 | 0.0015 |
| Our DFT code | r2scan+rvv10 | 500 | K2Na1Tl2Ca6Cu1Ta6O24 | 13.673 | 19 | −118383.77835 | 8.8191 10.5663 | −1.917 | 0.0019 |
| Our DFT code | r2scan+rvv10 | 500 | K2Na1Tl2Ca6Cu1Ta6O24 | 13.679 | 19 | −118383.77846 | 8.8128 10.5605 | −1.961 | 0.0006 |
| Our DFT code | r2scan+rvv10 | 500 | K2Na1Tl2Ca6Cu1Ta6O24 | 13.909 | 19 | −118382.68960 | 8.5507 10.4646 | −3.087 | 0.0032 |
| Our DFT code | r2scan+rvv10 | 500 | K2Na1Tl2Ca6Cu1Ta6O24 | 13.933 | 19 | −118382.69190 | 8.5251 10.4396 | −3.206 | 0.0051 |
| Our DFT code | r2scan+rvv10 | 500 | K2Na1Tl2Ca6Cu1Ta6O24 | 14.169 | 19 | −118381.26624 | 8.2540 10.3491 | −3.344 | 0.0040 |
| Our DFT code | r2scan+rvv10 | 500 | K2Na1Tl2Ca6Cu1Ta6O24 | 14.251 | 19 | −118381.28152 | 8.1718 10.2648 | −3.675 | 0.0065 |
| Our DFT code | r2scan+rvv10 | 500 | K2Na1Tl2Ca6Cu1Ta6O24 | 14.267 | 19 | −118381.28357 | 8.1592 10.2485 | −3.722 | 0.0072 |
| Our DFT code | r2scan+rvv10 | 500 | K2Na1Tl2Ca6Cu1Ta6O24 | 14.587 | 19 | −118379.82972 | 7.8181 10.0887 | −3.037 | 0.0026 |
| Our DFT code | r2scan+rvv10 | 500 | K2Na1Tl2Ca6Cu1Ta6O24 | 14.684 | 19 | −118379.85282 | 7.7303 9.9959 | −3.338 | 0.0024 |
| Our DFT code | r2scan+rvv10 | 500 | K2Na1Tl2Ca6Cu1Ta6O24 | 14.712 | 19 | −118379.85518 | 7.7038 9.9702 | −3.421 | 0.0038 |
| Our DFT code | r2scan+rvv10 | 500 | K2Na1Tl2Ca6Cu1Ta6O24 | 14.102 | 19 | −118382.00915 | 8.3402 10.3404 | −3.621 | 0.0040 |
| Our DFT code | r2scan+rvv10 | 500 | K2Na1Tl2Ca6Cu1Ta6O24 | 14.089 | 19 | −118382.00944 | 8.3557 10.3543 | −3.542 | 0.0116 |
| Our DFT code | r2scan+rvv10 | 500 | K2Na1Tl2Ca6Cu1Ta6O24 | 14.491 | 19 | −118380.55335 | 7.9291 10.1075 | −3.679 | 0.0045 |
| Our DFT code | r2scan+rvv10 | 500 | K2Na1Tl2Ca6Cu1Ta6O24 | 14.178 | 19 | −118381.64992 | 8.2581 10.3005 | −3.678 | 0.0092 |
